# More states and competing phases in DFT: Ba5VSe4N2

DFT here is VASP in r²SCAN+rVV10.

S2, as DFT relaxed it:
C2; a 33.721, b 6.423, c 6.659, α 90.0, β 98.1, γ 90.0
Ba 2a 0.000 0.503 0.000
Ba 2b 0.000 0.004 0.500
Ba 4c 0.395 0.502 0.920
Ba 4c 0.402 0.004 0.436
Ba 4c 0.311 0.989 0.887
Ba 4c 0.298 0.505 0.393
V 4c 0.236 0.000 0.123
Se 2a 0.000 0.003 0.000
Se 4c 0.405 0.003 0.938
Se 4c 0.298 0.005 0.407
Se 4c 0.102 0.004 0.579
Se 2b 0.000 0.504 0.500
N 4c 0.249 0.746 0.005
N 4c 0.189 0.015 0.190
Ba has 6 Se/N at 2.75–3.68 Å; V has 4 Se/N at 1.73–2.60 Å.

The relaxation of S2 on the coarser k-mesh, printed by the script:
step   energy/eV  volume/Å³  force/(eV/Å)  pressure/GPa  cycles
   1  -499.88282    704.171        0.3745         0.862      24
   2  -499.92194    718.347        0.3698        -0.104      15
   3  -499.96075    717.708        0.0738         0.046      12
   4  -499.96237    718.098        0.0279         0.009      15
   5  -500.51446    718.098        0.0876        -0.276      24
   6  -500.49655     703.83        0.0917         0.659      12
   7  -500.53327    713.845        0.0339         0.004      15

VASP's OSZICAR for S2, on the final 4×4×2 k-mesh:
       N       E                     dE             d eps       ncg     rms          rms(c)
DAV:   1     0.283538706249E+04    0.28354E+04   -0.77698E+04  8856   0.164E+03
DAV:   2     0.156749943075E+03   -0.26786E+04   -0.26034E+04 15772   0.832E+02
DAV:   3    -0.481233951831E+03   -0.63798E+03   -0.59617E+03 16904   0.420E+02
DAV:   4    -0.576790447687E+03   -0.95556E+02   -0.93192E+02 17112   0.186E+02
DAV:   5    -0.584374443618E+03   -0.75840E+01   -0.74702E+01 17032   0.659E+01
DAV:   6    -0.585169262789E+03   -0.79482E+00   -0.78253E+00 16984   0.162E+01    0.381E+01
DAV:   7    -0.502840013494E+03    0.82329E+02   -0.69652E+01 15464   0.504E+01    0.176E+01
DAV:   8    -0.501344826260E+03    0.14952E+01   -0.21850E+01 16056   0.205E+01    0.150E+01
DAV:   9    -0.500742198258E+03    0.60263E+00   -0.44015E+00 16200   0.178E+01    0.108E+01
DAV:  10    -0.500480004634E+03    0.26219E+00   -0.55421E+00 15192   0.832E+00    0.479E+00
DAV:  11    -0.500541316757E+03   -0.61312E-01   -0.11117E+00 15600   0.641E+00    0.279E+00
DAV:  12    -0.500542233471E+03   -0.91671E-03   -0.40121E-01 16264   0.322E+00    0.116E+00
DAV:  13    -0.500542838752E+03   -0.60528E-03   -0.10490E-01 15440   0.165E+00    0.808E-01
DAV:  14    -0.500535367984E+03    0.74708E-02   -0.49683E-02 14776   0.954E-01    0.490E-01
DAV:  15    -0.500534856567E+03    0.51142E-03   -0.15055E-02 15440   0.790E-01    0.222E-01
DAV:  16    -0.500534345774E+03    0.51079E-03   -0.84964E-03 16088   0.429E-01    0.152E-01
DAV:  17    -0.500533882255E+03    0.46352E-03   -0.20373E-03 14424   0.287E-01    0.162E-01
DAV:  18    -0.500533425888E+03    0.45637E-03   -0.13041E-03 15000   0.208E-01    0.685E-02
DAV:  19    -0.500533292235E+03    0.13365E-03   -0.92925E-04 14744   0.147E-01    0.502E-02
DAV:  20    -0.500533293496E+03   -0.12604E-05   -0.40019E-04 14856   0.838E-02    0.357E-02
DAV:  21    -0.500533278124E+03    0.15372E-04   -0.36324E-05 10792   0.427E-02    0.252E-02
DAV:  22    -0.500533262274E+03    0.15850E-04   -0.76687E-05 12688   0.504E-02    0.147E-02
DAV:  23    -0.500533266835E+03   -0.45603E-05   -0.31462E-05  9960   0.344E-02
   1 F= -.50053327E+03 E0= -.50053327E+03  d E =-.190917E-14  mag=     2.0000

S12, as DFT relaxed it:
C2; a 33.300, b 6.467, c 6.770, α 90.0, β 98.2, γ 90.0
Ba 4c 0.162 0.888 0.359
Ba 4c 0.262 0.349 0.164
Ba 4c 0.046 0.889 0.783
Ba 4c 0.446 0.889 0.712
Ba 4c 0.143 0.390 0.851
V 4c 0.273 0.881 0.424
Se 4c 0.456 0.890 0.221
Se 4c 0.344 0.886 0.641
Se 4c 0.144 0.892 0.863
Se 4c 0.444 0.389 0.710
N 4c 0.248 0.120 0.512
N 4c 0.220 0.415 0.820
Ba has 5 or 6 Se/N at 2.57–3.55 Å; V has 4 Se/N at 1.71–2.60 Å.

The relaxation of S12 on the coarser k-mesh, printed by the script:
step   energy/eV  volume/Å³  force/(eV/Å)  pressure/GPa  cycles
   1  -499.91437    710.513        0.3249         0.805      24
   2   -499.9377    724.817        0.3291        -0.122      14
   3  -499.99079      721.1        0.0483         0.016      13
   4  -499.99278     721.47        0.0144         0.009      15

VASP's OSZICAR for S12, on the final 4×4×2 k-mesh:
       N       E                     dE             d eps       ncg     rms          rms(c)
DAV:   1     0.287017846132E+04    0.28702E+04   -0.77049E+04  8752   0.164E+03
DAV:   2     0.162072484223E+03   -0.27081E+04   -0.26327E+04 15780   0.834E+02
DAV:   3    -0.484036303424E+03   -0.64611E+03   -0.60534E+03 16964   0.426E+02
DAV:   4    -0.578004093815E+03   -0.93968E+02   -0.91797E+02 17128   0.186E+02
DAV:   5    -0.585135685018E+03   -0.71316E+01   -0.70269E+01 17080   0.657E+01
DAV:   6    -0.585890153638E+03   -0.75447E+00   -0.74235E+00 16944   0.159E+01    0.383E+01
DAV:   7    -0.502870864698E+03    0.83019E+02   -0.69421E+01 15680   0.514E+01    0.178E+01
DAV:   8    -0.501222951610E+03    0.16479E+01   -0.23477E+01 16128   0.212E+01    0.151E+01
DAV:   9    -0.500709930284E+03    0.51302E+00   -0.43914E+00 16280   0.181E+01    0.109E+01
DAV:  10    -0.500411444449E+03    0.29849E+00   -0.57365E+00 15032   0.847E+00    0.466E+00
DAV:  11    -0.500496579595E+03   -0.85135E-01   -0.11567E+00 15552   0.636E+00    0.295E+00
DAV:  12    -0.500488133259E+03    0.84463E-02   -0.42584E-01 16328   0.339E+00    0.116E+00
DAV:  13    -0.500493439105E+03   -0.53058E-02   -0.97090E-02 15368   0.165E+00    0.782E-01
DAV:  14    -0.500486187158E+03    0.72519E-02   -0.46130E-02 14912   0.971E-01    0.442E-01
DAV:  15    -0.500486611099E+03   -0.42394E-03   -0.15799E-02 15520   0.742E-01    0.224E-01
DAV:  16    -0.500486454886E+03    0.15621E-03   -0.60679E-03 16152   0.373E-01    0.151E-01
DAV:  17    -0.500486247839E+03    0.20705E-03   -0.16120E-03 13776   0.220E-01    0.151E-01
DAV:  18    -0.500485927220E+03    0.32062E-03   -0.93601E-04 14928   0.182E-01    0.650E-02
DAV:  19    -0.500485868479E+03    0.58741E-04   -0.71450E-04 14512   0.139E-01    0.433E-02
DAV:  20    -0.500485862204E+03    0.62749E-05   -0.16108E-04 14664   0.662E-02    0.349E-02
DAV:  21    -0.500485852277E+03    0.99270E-05   -0.10351E-05  7376   0.336E-02    0.281E-02
DAV:  22    -0.500485831141E+03    0.21136E-04   -0.11097E-04 14488   0.630E-02    0.172E-02
DAV:  23    -0.500485836365E+03   -0.52241E-05   -0.45689E-05 10856   0.286E-02
   1 F= -.50048584E+03 E0= -.50048584E+03  d E =-.196049E-15  mag=     1.9999

S13, as DFT relaxed it:
C2/c; a 33.347, b 6.458, c 13.539, α 90.0, β 98.2, γ 90.0
Ba 8f 0.162 0.003 0.678
Ba 8f 0.263 0.503 0.583
Ba 8f 0.046 0.004 0.391
Ba 8f 0.446 0.001 0.356
Ba 8f 0.143 0.511 0.426
V 8f 0.273 0.977 0.712
Se 8f 0.456 0.996 0.610
Se 8f 0.344 0.998 0.319
Se 8f 0.144 0.012 0.431
Se 8f 0.444 0.501 0.355
N 8f 0.252 0.269 0.255
N 8f 0.220 0.546 0.411
Ba has 5 or 6 Se/N at 2.57–3.57 Å; V has 4 Se/N at 1.71–2.60 Å.

The relaxation of S13 on the coarser k-mesh, printed by the script:
step   energy/eV  volume/Å³  force/(eV/Å)  pressure/GPa  cycles
   1  -999.79475   1420.196        0.2968         0.805      27
   2  -999.84359   1448.787        0.2988        -0.104      15
   3  -999.94173   1441.959        0.0506         0.018      14
   4  -999.94458   1442.853        0.0145         0.016      13

VASP's OSZICAR for S13, on the final 4×2×2 k-mesh:
       N       E                     dE             d eps       ncg     rms          rms(c)
DAV:   1     0.572598710227E+04    0.57260E+04   -0.15453E+05 10368   0.166E+03
DAV:   2     0.541907481261E+03   -0.51841E+04   -0.50292E+04 18248   0.857E+02
DAV:   3    -0.851446267123E+03   -0.13934E+04   -0.13028E+04 19840   0.532E+02
DAV:   4    -0.112689678279E+04   -0.27545E+03   -0.26625E+03 19784   0.284E+02
DAV:   5    -0.116515476636E+04   -0.38258E+02   -0.37570E+02 19840   0.121E+02
DAV:   6    -0.117060463253E+04   -0.54499E+01   -0.53634E+01 19840   0.487E+01    0.541E+01
DAV:   7    -0.100499532845E+04    0.16561E+03   -0.12990E+02 18392   0.558E+01    0.256E+01
DAV:   8    -0.100235654918E+04    0.26388E+01   -0.75925E+01 19032   0.296E+01    0.229E+01
DAV:   9    -0.100203408192E+04    0.32247E+00   -0.12623E+01 18800   0.256E+01    0.179E+01
DAV:  10    -0.100044303788E+04    0.15910E+01   -0.14354E+01 17144   0.124E+01    0.674E+00
DAV:  11    -0.100125981930E+04   -0.81678E+00   -0.50556E+00 18272   0.125E+01    0.624E+00
DAV:  12    -0.100090686070E+04    0.35296E+00   -0.11699E+00 19208   0.774E+00    0.288E+00
DAV:  13    -0.100094839563E+04   -0.41535E-01   -0.49283E-01 18536   0.253E+00    0.112E+00
DAV:  14    -0.100094423829E+04    0.41573E-02   -0.16657E-01 18784   0.308E+00    0.794E-01
DAV:  15    -0.100093821715E+04    0.60211E-02   -0.61092E-02 18552   0.135E+00    0.415E-01
DAV:  16    -0.100094035679E+04   -0.21396E-02   -0.33792E-02 18632   0.732E-01    0.281E-01
DAV:  17    -0.100094079127E+04   -0.43448E-03   -0.99664E-03 19112   0.434E-01    0.338E-01
DAV:  18    -0.100093967360E+04    0.11177E-02   -0.22902E-03 18112   0.274E-01    0.179E-01
DAV:  19    -0.100093923319E+04    0.44041E-03   -0.49931E-03 17608   0.315E-01    0.837E-02
DAV:  20    -0.100093921146E+04    0.21735E-04   -0.15135E-03 17040   0.163E-01    0.732E-02
DAV:  21    -0.100093922007E+04   -0.86135E-05   -0.22919E-04 14520   0.765E-02    0.676E-02
DAV:  22    -0.100093917992E+04    0.40153E-04   -0.99771E-05 10144   0.979E-02    0.353E-02
DAV:  23    -0.100093918092E+04   -0.10057E-05   -0.23538E-04 14464   0.519E-02    0.311E-02
DAV:  24    -0.100093916757E+04    0.13353E-04   -0.23495E-05  8416   0.480E-02
   1 F= -.10009392E+04 E0= -.10009392E+04  d E =-.121630E-13  mag=     4.0002

S18, as DFT relaxed it:
Pc; a 16.656, b 6.655, c 6.424, α 90.0, β 91.0, γ 90.0
Ba 2a 0.992 0.253 0.567
Ba 2a 0.189 0.242 0.076
Ba 2a 0.388 0.282 0.583
Ba 2a 0.610 0.203 0.540
Ba 2a 0.784 0.748 0.558
V 2a 0.532 0.653 0.538
Se 2a 0.192 0.261 0.576
Se 2a 0.990 0.754 0.567
Se 2a 0.387 0.210 0.083
Se 2a 0.797 0.252 0.559
N 2a 0.524 0.486 0.797
N 2a 0.616 0.808 0.560
Ba has 5 to 7 Se/N at 2.64–3.44 Å; V has 4 Se/N at 1.73–2.62 Å.

The relaxation of S18 on the coarser k-mesh, printed by the script:
step   energy/eV  volume/Å³  force/(eV/Å)  pressure/GPa  cycles
   1  -499.53798    702.928         0.408          0.87      25
   2  -499.57608    717.079        0.4113        -0.068      15
   3  -499.62553    716.173         0.098         0.016      12
   4  -499.62884    716.138        0.0344         0.014      13
   5  -500.19429    716.138        0.0977        -0.302      24
   6  -500.17427    701.908        0.1013         0.597      12
   7   -500.2144     711.93         0.029         0.023      13

VASP's OSZICAR for S18, on the final 4×4×2 k-mesh:
       N       E                     dE             d eps       ncg     rms          rms(c)
DAV:   1     0.279967544140E+04    0.27997E+04   -0.77829E+04  9512   0.164E+03
DAV:   2     0.136821860738E+03   -0.26629E+04   -0.25888E+04 16808   0.831E+02
DAV:   3    -0.484972774695E+03   -0.62179E+03   -0.58171E+03 17856   0.419E+02
DAV:   4    -0.577483997296E+03   -0.92511E+02   -0.90123E+02 18144   0.184E+02
DAV:   5    -0.584873936527E+03   -0.73899E+01   -0.72738E+01 18120   0.652E+01
DAV:   6    -0.585648029487E+03   -0.77409E+00   -0.76116E+00 18000   0.158E+01    0.383E+01
DAV:   7    -0.502133071391E+03    0.83515E+02   -0.70240E+01 16568   0.508E+01    0.175E+01
DAV:   8    -0.500773612022E+03    0.13595E+01   -0.23515E+01 16944   0.211E+01    0.152E+01
DAV:   9    -0.500410262737E+03    0.36335E+00   -0.50570E+00 17232   0.214E+01    0.108E+01
DAV:  10    -0.500173604608E+03    0.23666E+00   -0.64219E+00 15616   0.114E+01    0.510E+00
DAV:  11    -0.500204575653E+03   -0.30971E-01   -0.12967E+00 16680   0.730E+00    0.324E+00
DAV:  12    -0.500221647915E+03   -0.17072E-01   -0.58312E-01 16656   0.333E+00    0.133E+00
DAV:  13    -0.500218529585E+03    0.31183E-02   -0.15014E-01 16280   0.204E+00    0.751E-01
DAV:  14    -0.500216703292E+03    0.18263E-02   -0.58194E-02 15920   0.965E-01    0.573E-01
DAV:  15    -0.500215469664E+03    0.12336E-02   -0.18140E-02 16912   0.964E-01    0.232E-01
DAV:  16    -0.500215204051E+03    0.26561E-03   -0.84911E-03 16920   0.427E-01    0.168E-01
DAV:  17    -0.500214993803E+03    0.21025E-03   -0.20892E-03 15000   0.245E-01    0.157E-01
DAV:  18    -0.500214486914E+03    0.50689E-03   -0.12741E-03 15840   0.232E-01    0.618E-02
DAV:  19    -0.500214426809E+03    0.60105E-04   -0.86087E-04 15336   0.119E-01    0.406E-02
DAV:  20    -0.500214417903E+03    0.89062E-05   -0.23713E-04 15968   0.772E-02    0.306E-02
DAV:  21    -0.500214402480E+03    0.15423E-04   -0.27672E-05 10080   0.402E-02    0.210E-02
DAV:  22    -0.500214388933E+03    0.13547E-04   -0.70193E-05 12728   0.498E-02    0.110E-02
DAV:  23    -0.500214395422E+03   -0.64885E-05   -0.36465E-05 11256   0.415E-02
   1 F= -.50021440E+03 E0= -.50021440E+03  d E =-.140592E-09  mag=     2.0000

S19, as DFT relaxed it:
C2/m; a 40.448, b 4.799, c 8.068, α 90.0, β 97.5, γ 90.0
Ba 4i 0.157 0.000 0.015
Ba 4i 0.061 0.500 0.810
Ba 4i 0.155 0.500 0.521
Ba 4i 0.063 0.000 0.270
Ba 4i 0.251 0.000 0.748
V 4g 0.000 0.750 0.000
Se 4i 0.112 0.500 0.153
Se 4i 0.202 0.000 0.385
Se 4i 0.203 0.500 0.882
Se 4i 0.394 0.500 0.352
N 4i 0.467 0.500 0.052
N 4i 0.016 0.500 0.167
Ba has 6 Se/N at 2.72–3.37 Å; V has 4 N at 1.85–1.87 Å; V–V contacts of 2.40 Å.

The relaxation of S19 on the coarser k-mesh, printed by the script:
step   energy/eV  volume/Å³  force/(eV/Å)  pressure/GPa  cycles
   1  -500.29658    764.057        0.2375         0.553      24
   2  -500.31924    779.436        0.1946        -0.158      19
   3   -500.3292    776.794        0.0529        -0.021      14
   4  -500.32987    776.375        0.0187         0.004      13

VASP's OSZICAR for S19, on the final 5×3×1 k-mesh:
       N       E                     dE             d eps       ncg     rms          rms(c)
DAV:   1     0.277524546165E+04    0.27752E+04   -0.77167E+04  4304   0.159E+03
DAV:   2     0.140257069631E+03   -0.26350E+04   -0.25558E+04  7624   0.799E+02
DAV:   3    -0.485582986945E+03   -0.62584E+03   -0.58415E+03  8128   0.404E+02
DAV:   4    -0.575048193496E+03   -0.89465E+02   -0.87524E+02  8192   0.182E+02
DAV:   5    -0.581681460879E+03   -0.66333E+01   -0.65226E+01  8144   0.602E+01
DAV:   6    -0.582450430734E+03   -0.76897E+00   -0.75540E+00  8096   0.151E+01    0.360E+01
DAV:   7    -0.504586434293E+03    0.77864E+02   -0.52223E+01  6984   0.444E+01    0.191E+01
DAV:   8    -0.501467129356E+03    0.31193E+01   -0.25860E+01  7672   0.215E+01    0.162E+01
DAV:   9    -0.501064136790E+03    0.40299E+00   -0.35016E+00  7600   0.147E+01    0.132E+01
DAV:  10    -0.500224913906E+03    0.83922E+00   -0.77010E+00  6944   0.885E+00    0.503E+00
DAV:  11    -0.500410048333E+03   -0.18513E+00   -0.14921E+00  7528   0.593E+00    0.394E+00
DAV:  12    -0.500345491634E+03    0.64557E-01   -0.47163E-01  7688   0.397E+00    0.124E+00
DAV:  13    -0.500360691889E+03   -0.15200E-01   -0.64660E-02  7648   0.124E+00    0.541E-01
DAV:  14    -0.500364047773E+03   -0.33559E-02   -0.26255E-02  7696   0.823E-01    0.291E-01
DAV:  15    -0.500365234752E+03   -0.11870E-02   -0.69218E-03  7496   0.409E-01    0.196E-01
DAV:  16    -0.500365957480E+03   -0.72273E-03   -0.37146E-03  7128   0.309E-01    0.134E-01
DAV:  17    -0.500365912320E+03    0.45159E-04   -0.76180E-04  7600   0.157E-01    0.115E-01
DAV:  18    -0.500365892415E+03    0.19905E-04   -0.79855E-04  7000   0.174E-01    0.489E-02
DAV:  19    -0.500365890717E+03    0.16979E-05   -0.13675E-04  6600   0.634E-02    0.306E-02
DAV:  20    -0.500365885598E+03    0.51192E-05   -0.17793E-04  6320   0.667E-02    0.199E-02
DAV:  21    -0.500365872270E+03    0.13328E-04   -0.37696E-05  5312   0.494E-02    0.180E-02
DAV:  22    -0.500365870381E+03    0.18886E-05   -0.30430E-05  4824   0.354E-02
   1 F= -.50036587E+03 E0= -.50036587E+03  d E =-.350877E-18  mag=     2.0000

BaVN2, as DFT relaxed it:
Cmce; a 5.762, b 11.782, c 7.696, α 90.0, β 90.0, γ 90.0
Ba 8f 0.500 0.669 0.570
V 8f 0.500 0.945 0.642
N 8f 0.500 0.604 0.912
N 8e 0.250 0.883 0.750
Ba has 8 N at 2.74–3.21 Å; V has 4 N at 1.82–1.92 Å; V–V contacts of 2.54 Å.

The relaxation of BaVN2 on the coarser k-mesh, printed by the script:
step   energy/eV  volume/Å³  force/(eV/Å)  pressure/GPa  cycles
   1  -266.00029     266.09        0.1711        -2.005      12
   2  -266.03113     261.41        0.0246        -0.048      11
   3  -266.03126    261.256        0.0126         0.004      14

VASP's OSZICAR for BaVN2, on the final 5×4×3 k-mesh:
       N       E                     dE             d eps       ncg     rms          rms(c)
DAV:   1    -0.266199138431E+03   -0.26620E+03   -0.49815E+00  6648   0.250E+01    0.331E+00
DAV:   2    -0.266153359844E+03    0.45779E-01   -0.14945E+00  6968   0.219E+01    0.270E+00
DAV:   3    -0.266032458480E+03    0.12090E+00   -0.33188E-01  7048   0.116E+01    0.961E-01
DAV:   4    -0.266035212727E+03   -0.27542E-02   -0.70530E-02  7624   0.195E+00    0.436E-01
DAV:   5    -0.266034723810E+03    0.48892E-03   -0.15900E-02  7512   0.164E+00    0.135E-01
DAV:   6    -0.266034850486E+03   -0.12668E-03   -0.17447E-03  7600   0.468E-01    0.835E-02
DAV:   7    -0.266034855513E+03   -0.50269E-05   -0.57526E-04  7512   0.272E-01    0.309E-02
DAV:   8    -0.266034881801E+03   -0.26289E-04   -0.14660E-04  6392   0.114E-01    0.162E-02
DAV:   9    -0.266034875596E+03    0.62051E-05   -0.17553E-05  3736   0.583E-02    0.599E-03
DAV:  10    -0.266034876151E+03   -0.55425E-06   -0.20660E-05  4024   0.483E-02
   1 F= -.26603488E+03 E0= -.26603488E+03  d E =-.175190E-16

V3N2, as DFT relaxed it:
R-3c; a 4.849, b 4.849, c 14.235, α 90.0, β 90.0, γ 120.0
V 18e 0.344 0.010 0.083
N 12c 0.000 0.000 0.159
V has 4 N at 1.96–2.04 Å; V–V contacts of 2.71–2.89 Å.

The relaxation of V3N2 on the coarser k-mesh, printed by the script:
step   energy/eV  volume/Å³  force/(eV/Å)  pressure/GPa  cycles
   1  -142.89133     97.575        0.3303        -3.138      20
   2   -142.9208      96.63        0.0086        -0.013      14
   3  -142.92095     96.624        0.0054        -0.078      13

VASP's OSZICAR for V3N2, on the final 8×9×7 k-mesh:
       N       E                     dE             d eps       ncg     rms          rms(c)
DAV:   1    -0.142955066049E+03   -0.14296E+03   -0.27654E+00 57728   0.241E+01    0.176E+00
DAV:   2    -0.142915300252E+03    0.39766E-01   -0.52255E-01 58400   0.127E+01    0.523E-01
DAV:   3    -0.142926539391E+03   -0.11239E-01   -0.10408E-01 59472   0.321E+00    0.441E-01
DAV:   4    -0.142930365916E+03   -0.38265E-02   -0.31534E-02 63552   0.135E+00    0.274E-01
DAV:   5    -0.142932514321E+03   -0.21484E-02   -0.14041E-02 58952   0.809E-01    0.836E-02
DAV:   6    -0.142932983638E+03   -0.46932E-03   -0.66042E-03 58720   0.687E-01    0.345E-02
DAV:   7    -0.142933244829E+03   -0.26119E-03   -0.27700E-03 58384   0.328E-01    0.116E-02
DAV:   8    -0.142933373219E+03   -0.12839E-03   -0.12321E-03 37568   0.126E-01    0.686E-03
DAV:   9    -0.142933430919E+03   -0.57700E-04   -0.58574E-04 36680   0.122E-01    0.258E-03
DAV:  10    -0.142933458590E+03   -0.27671E-04   -0.28073E-04 34408   0.672E-02    0.133E-03
DAV:  11    -0.142933472428E+03   -0.13838E-04   -0.13859E-04 34408   0.560E-02    0.129E-03
DAV:  12    -0.142933479371E+03   -0.69424E-05   -0.68641E-05 34384   0.418E-02    0.454E-04
DAV:  13    -0.142933482875E+03   -0.35040E-05   -0.34484E-05 33984   0.335E-02    0.493E-04
DAV:  14    -0.142933484655E+03   -0.17806E-05   -0.17069E-05 32296   0.284E-02
   1 F= -.14293348E+03 E0= -.14291653E+03  d E =-.339153E-01

V4N3, as DFT relaxed it:
I4/mmm; a 4.054, b 4.054, c 7.936, α 90.0, β 90.0, γ 90.0
V 4c 0.500 0.000 0.000
V 4e 0.500 0.500 0.756
N 4d 0.500 0.000 0.750
N 2a 0.000 0.000 0.000
V has 4 or 5 N at 1.98–2.03 Å; V–V contacts of 2.80–2.87 Å.

The relaxation of V4N3 on the coarser k-mesh, printed by the script:
step  energy/eV  volume/Å³  force/(eV/Å)  pressure/GPa  cycles
   1  -98.63428     66.454        0.3057        -6.295      11
   2  -98.67042      65.28        0.0342        -0.099      11
   3  -98.67106     65.209        0.0101         0.128      12

VASP's OSZICAR for V4N3, on the final 9×9×8 k-mesh:
       N       E                     dE             d eps       ncg     rms          rms(c)
DAV:   1    -0.987969126740E+02   -0.98797E+02   -0.21728E+00 31652   0.226E+01    0.360E+00
DAV:   2    -0.100078927796E+03   -0.12820E+01   -0.57600E+00 31813   0.406E+01    0.119E+01
DAV:   3    -0.985796768204E+02    0.14993E+01   -0.37377E+00 31812   0.287E+01    0.599E-01
DAV:   4    -0.986717107689E+02   -0.92034E-01   -0.23477E-01 31438   0.501E+00    0.385E-01
DAV:   5    -0.986737179844E+02   -0.20072E-02   -0.23848E-02 31868   0.219E+00    0.237E-01
DAV:   6    -0.986741306837E+02   -0.41270E-03   -0.35477E-03 34596   0.691E-01    0.120E-01
DAV:   7    -0.986742198256E+02   -0.89142E-04   -0.78000E-04 34628   0.251E-01    0.204E-02
DAV:   8    -0.986742415647E+02   -0.21739E-04   -0.18549E-04 25924   0.950E-02    0.954E-03
DAV:   9    -0.986742476125E+02   -0.60478E-05   -0.50992E-05 21652   0.606E-02    0.568E-03
DAV:  10    -0.986742496117E+02   -0.19992E-05   -0.15850E-05 20420   0.397E-02
   1 F= -.98674250E+02 E0= -.98664672E+02  d E =-.191558E-01

Ba3VN3, as DFT relaxed it:
P63/m; a 8.377, b 8.377, c 5.414, α 90.0, β 90.0, γ 120.0
Ba 6h 0.925 0.643 0.250
V 2c 0.667 0.333 0.750
N 6h 0.870 0.554 0.750
Ba has 5 N at 2.79–3.29 Å; V has 3 N at 1.78 Å.

The relaxation of Ba3VN3 on the coarser k-mesh, printed by the script:
step   energy/eV  volume/Å³  force/(eV/Å)  pressure/GPa  cycles
   1  -264.47318    334.995        0.2914        -1.043      33
   2  -264.48239    328.315        0.2805        -0.451      19
   3   -264.4942    329.044        0.0144        -0.034      18

VASP's OSZICAR for Ba3VN3, on the final 6×5×5 k-mesh:
       N       E                     dE             d eps       ncg     rms          rms(c)
DAV:   1     0.204022684096E+04    0.20402E+04   -0.48655E+04  6512   0.173E+03
DAV:   2     0.178557258369E+03   -0.18617E+04   -0.18123E+04 11312   0.981E+02
DAV:   3    -0.261423657133E+03   -0.43998E+03   -0.41625E+03 12112   0.469E+02
DAV:   4    -0.330263471096E+03   -0.68840E+02   -0.65909E+02 12320   0.200E+02
DAV:   5    -0.336979609030E+03   -0.67161E+01   -0.65536E+01 12248   0.694E+01
DAV:   6    -0.337861189182E+03   -0.88158E+00   -0.86294E+00 12288   0.197E+01    0.394E+01
DAV:   7    -0.266986422746E+03    0.70875E+02   -0.70473E+01 11344   0.802E+01    0.186E+01
DAV:   8    -0.264410445868E+03    0.25760E+01   -0.30531E+01 11608   0.337E+01    0.164E+01
DAV:   9    -0.264771081395E+03   -0.36064E+00   -0.10730E+01 11728   0.346E+01    0.121E+01
DAV:  10    -0.266506697067E+03   -0.17356E+01   -0.20657E+01 11776   0.451E+01    0.160E+01
DAV:  11    -0.264407338726E+03    0.20994E+01   -0.14905E+01 11632   0.496E+01    0.562E+00
DAV:  12    -0.264548175519E+03   -0.14084E+00   -0.23268E+00 11280   0.873E+00    0.415E+00
DAV:  13    -0.264376145528E+03    0.17203E+00   -0.29515E-01 11488   0.557E+00    0.271E+00
DAV:  14    -0.264383893772E+03   -0.77482E-02   -0.40826E-01 11400   0.558E+00    0.163E+00
DAV:  15    -0.264414088255E+03   -0.30194E-01   -0.65974E-02 12136   0.191E+00    0.133E+00
DAV:  16    -0.264471124704E+03   -0.57036E-01   -0.18463E-01 10656   0.271E+00    0.126E+00
DAV:  17    -0.264476112959E+03   -0.49883E-02   -0.90678E-02 10800   0.245E+00    0.699E-01
DAV:  18    -0.264489434112E+03   -0.13321E-01   -0.21475E-02 11272   0.693E-01    0.581E-01
DAV:  19    -0.264517717304E+03   -0.28283E-01   -0.39956E-02  9680   0.897E-01    0.549E-01
DAV:  20    -0.264523636852E+03   -0.59195E-02   -0.10635E-01  8744   0.103E+00    0.347E-01
DAV:  21    -0.264536953470E+03   -0.13317E-01   -0.42668E-02 10520   0.673E-01    0.381E-01
DAV:  22    -0.264533690345E+03    0.32631E-02   -0.60599E-03 10384   0.402E-01    0.365E-01
DAV:  23    -0.264531736388E+03    0.19540E-02   -0.52796E-03 10736   0.258E-01    0.340E-01
DAV:  24    -0.264531935334E+03   -0.19895E-03   -0.59948E-03 10328   0.579E-01    0.195E-01
DAV:  25    -0.264534377255E+03   -0.24419E-02   -0.86901E-03  8200   0.343E-01    0.221E-01
DAV:  26    -0.264532843838E+03    0.15334E-02   -0.21206E-03 10352   0.255E-01    0.144E-01
DAV:  27    -0.264532295171E+03    0.54867E-03   -0.97174E-04 10056   0.166E-01    0.871E-02
DAV:  28    -0.264532151060E+03    0.14411E-03   -0.18550E-03  9456   0.194E-01    0.509E-02
DAV:  29    -0.264532129678E+03    0.21382E-04   -0.20840E-04 11080   0.834E-02    0.298E-02
DAV:  30    -0.264532134578E+03   -0.49004E-05   -0.12944E-04  8904   0.600E-02    0.157E-02
DAV:  31    -0.264532132892E+03    0.16862E-05   -0.10654E-05  5704   0.357E-02
   1 F= -.26453213E+03 E0= -.26452311E+03  d E =-.180480E-01  mag=     2.2021

Ba6Se5, as DFT relaxed it:
C2/m; a 8.099, b 14.013, c 8.092, α 90.0, β 109.5, γ 90.0
Ba 4i 0.749 0.000 0.252
Ba 8j 0.250 0.167 0.250
Se 2d 0.500 0.000 0.500
Se 4g 0.500 0.834 0.000
Se 4h 0.500 0.668 0.500
Ba has 5 Se at 3.28–3.32 Å.

The relaxation of Ba6Se5 on the coarser k-mesh, printed by the script:
step   energy/eV  volume/Å³  force/(eV/Å)  pressure/GPa  cycles
   1  -258.43248    432.281        0.0434         0.048      12
   2  -258.41864    440.984        0.0409        -0.568      11
   3  -258.43358    432.861        0.0038         0.007      12

VASP's OSZICAR for Ba6Se5, on the final 5×5×5 k-mesh:
       N       E                     dE             d eps       ncg     rms          rms(c)
DAV:   1    -0.258526555233E+03   -0.25853E+03   -0.39782E+00  5188   0.880E+00    0.163E+00
DAV:   2    -0.258486253849E+03    0.40301E-01   -0.28130E-01  7184   0.354E+00    0.110E+00
DAV:   3    -0.258459787243E+03    0.26467E-01   -0.28594E-01  6168   0.169E+00    0.400E-01
DAV:   4    -0.258456589564E+03    0.31977E-02   -0.73208E-02  7168   0.123E+00    0.229E-01
DAV:   5    -0.258458229358E+03   -0.16398E-02   -0.32871E-03  6104   0.266E-01    0.146E-01
DAV:   6    -0.258457257266E+03    0.97209E-03   -0.31503E-03  6576   0.194E-01    0.225E-02
DAV:   7    -0.258457349011E+03   -0.91745E-04   -0.87463E-04  6670   0.109E-01    0.428E-02
DAV:   8    -0.258457361935E+03   -0.12924E-04   -0.42206E-05  7120   0.263E-02    0.337E-02
DAV:   9    -0.258457330349E+03    0.31586E-04   -0.57215E-05  6482   0.268E-02    0.107E-02
DAV:  10    -0.258457330967E+03   -0.61847E-06   -0.20048E-05  5512   0.148E-02
   1 F= -.25845733E+03 E0= -.25844272E+03  d E =-.292189E-01

Further known sources of error: the choice of spin order or orbital filling.
